# A search for hops corrected by DFT for S26: Li5H2NO2

Its self-consistent runs
| Program | Functional | Cutoff (eV) | Cell | Å³/atom | k-points | Energy (eV) | Pressure (GPa) | Largest force (eV/Å) |
| --- | --- | --- | --- | --- | --- | --- | --- | --- |
| VASP | r2scan+rvv10 (charge -1) | 600 | Li59O24N12H24 | 7.825 | 1 | −733.84979 | 0.726 | 0.4615 |
| VASP | r2scan+rvv10 (charge -1) | 600 | Li59O24N12H24 | 7.825 | 1 | −733.87777 | 0.733 | 0.2874 |
| VASP | r2scan+rvv10 (charge -1) | 600 | Li59O24N12H24 | 7.825 | 1 | −733.67599 | 0.622 | 1.5486 |
| VASP | r2scan+rvv10 (charge -1) | 600 | Li59O24N12H24 | 7.825 | 1 | −733.76512 | 0.784 | 0.4442 |
| VASP | r2scan+rvv10 (charge -1) | 600 | Li59O24N12H24 | 7.825 | 1 | −733.66868 | 0.609 | 1.4410 |
| VASP | r2scan+rvv10 (charge -1) | 600 | Li59O24N12H24 | 7.825 | 1 | −733.74897 | 0.739 | 0.4946 |
| VASP | r2scan+rvv10 (charge -1) | 600 | Li59O24N12H24 | 7.825 | 1 | −733.76582 | 0.684 | 0.1688 |
| VASP | r2scan+rvv10 (charge -1) | 600 | Li59O24N12H24 | 7.825 | 1 | −732.13164 | 1.121 | 0.9828 |
| VASP | r2scan+rvv10 (charge -1) | 600 | Li59O24N12H24 | 7.825 | 1 | −732.15738 | 1.110 | 1.0879 |
| VASP | r2scan+rvv10 (charge -1) | 600 | Li59O24N12H24 | 7.825 | 1 | −732.18439 | 1.292 | 0.7407 |
| VASP | r2scan+rvv10 (charge -1) | 600 | Li59O24N12H24 | 7.825 | 1 | −732.21580 | 1.219 | 0.3423 |
| VASP | r2scan+rvv10 (charge -1) | 600 | Li59O24N12H24 | 7.825 | 1 | −732.22264 | 1.151 | 0.3364 |
| VASP | r2scan+rvv10 (charge -1) | 600 | Li59O24N12H24 | 7.825 | 1 | −732.36882 | 1.075 | 1.0491 |
| VASP | r2scan+rvv10 (charge -1) | 600 | Li59O24N12H24 | 7.825 | 1 | −732.42007 | 1.104 | 0.8392 |
| VASP | r2scan+rvv10 (charge -1) | 600 | Li59O24N12H24 | 7.825 | 1 | −732.45093 | 1.087 | 0.3200 |
| VASP | r2scan+rvv10 (charge -1) | 600 | Li59O24N12H24 | 7.825 | 1 | −732.45573 | 0.954 | 0.6858 |
| VASP | r2scan+rvv10 (charge -1) | 600 | Li59O24N12H24 | 7.825 | 1 | −732.47014 | 1.065 | 0.5625 |
| VASP | r2scan+rvv10 (charge -1) | 600 | Li59O24N12H24 | 7.825 | 1 | −732.48200 | 1.089 | 0.3689 |
| VASP | r2scan+rvv10 (charge -1) | 600 | Li59O24N12H24 | 7.825 | 1 | −732.36457 | 1.074 | 0.3778 |
| VASP | r2scan+rvv10 (charge -1) | 600 | Li59O24N12H24 | 7.825 | 1 | −732.38518 | 1.098 | 0.3714 |
